# Phonons of LiC in DFT: Na3Li3In3Ga3Cu4C4

Calculated with VASP (r²SCAN+rVV10) and phonopy.

## The displacements

| Run | Atom | Displacement (Å) | Energy above the undisplaced cell (meV) | Restoring force over displacement (eV/Å²) | Electronic steps |
| --- | --- | --- | --- | --- | --- |
| 1 | Li 1 | 0.0120 0.0107 0.0119 | 1.73 | 4.192 | 11 |
| 2 | C 49 | 0.0120 0.0107 0.0119 | 6.07 | 26.865 | 11 |
| 3 | Li 1 | −0.0120 −0.0107 −0.0119 | 1.82 | 4.267 | 8 |
| 4 | C 49 | −0.0120 −0.0107 −0.0119 | 6.60 | 26.840 | 8 |

## The run that the report quotes

```
DAV:   5    -0.675165348947E+03   -0.25707E-03   -0.18521E-04   712   0.439E-02    0.232E-02
DAV:   6    -0.675165125117E+03    0.22383E-03   -0.25563E-05   544   0.121E-02    0.111E-02
DAV:   7    -0.675164922123E+03    0.20299E-03   -0.36518E-06   384   0.555E-03    0.173E-03
DAV:   8    -0.675164918837E+03    0.32860E-05   -0.71523E-07   352   0.406E-03    0.669E-04
DAV:   9    -0.675164915661E+03    0.31761E-05   -0.23169E-07   328   0.163E-03    0.275E-04
DAV:  10    -0.675164922656E+03   -0.69944E-05   -0.69467E-08   328   0.136E-03    0.161E-04
DAV:  11    -0.675164924942E+03   -0.22859E-05   -0.23669E-08   328   0.498E-04
   1 F= -.67516492E+03 E0= -.67516492E+03  d E =-.112635E-11
```

```
  FREE ENERGIE OF THE ION-ELECTRON SYSTEM (eV)
  ---------------------------------------------------
  free  energy   TOTEN  =      -675.16492494 eV

  energy  without entropy=     -675.16492494  energy(sigma->0) =     -675.16492494
 POSITION                                       TOTAL-FORCE (eV/Angst)
 -----------------------------------------------------------------------------------
     -0.00000      0.00000     -9.40049         0.011873      0.003198      0.007838
      3.59191     -0.00000      1.27715         0.001182      0.005610     -0.001377
      7.18382     -0.00000      1.27715        -0.000367      0.005129      0.001726
     -0.00000      0.00000     -4.06167         0.003736     -0.000965      0.000046
      3.59191      0.00000     -4.06167        -0.000950      0.003059     -0.006181
      8.97978      2.40888     -1.39226         0.000739     -0.008284      0.005079
      1.79596      2.40888     -6.73108        -0.004005      0.001753     -0.002044
      5.38787      2.40888      3.94656        -0.002828     -0.001835      0.000667
      8.97978      2.40888      3.94656         0.000494     -0.008735      0.004730
      1.79596      2.40888     -1.39226        -0.002431      0.001852      0.000405
      7.18382      4.81776      1.27715        -0.005042     -0.005277      0.003456
      0.00000      4.81776     -4.06167        -0.002261     -0.000762      0.009968
      3.59191      4.81776     -4.06167         0.003239     -0.002013      0.004101
      7.18382      4.81776     -4.06167        -0.004807     -0.005225      0.003496
      0.00000      4.81776      1.27715        -0.001294      0.000631      0.009782
      5.38787      7.22664      3.94656         0.000929      0.001585     -0.008510
      8.97978      7.22664      3.94656         0.006515      0.006792      0.002222
      1.79596      7.22664     -1.39226         0.006183      0.010442     -0.001381
      5.38787      7.22664     -1.39226        -0.000827      0.002316     -0.007934
      8.97978      7.22664     -1.39226         0.005601      0.007500      0.000120
      7.18382      0.00000     -4.06167        -0.000675      0.005072      0.000500
      5.38787      2.40888     -1.39226        -0.002662     -0.001323      0.001047
      1.79596      7.22664      3.94656        -0.001161     -0.001555     -0.003837
      3.59191      4.81776      1.27715         0.002323     -0.000775      0.003872
     -0.00000      0.00000     -6.61597         0.001547      0.002572      0.000526
      3.59191      0.00000     -6.61597         0.007033     -0.005534      0.004895
      7.18382      0.00000     -6.61597        -0.000005     -0.003613      0.004052
     -0.00000      0.00000     -1.27715        -0.003398      0.002220     -0.001797
      3.59191      0.00000     -1.27715        -0.000113     -0.004593     -0.001353
      8.97978      2.40888      1.39226         0.002384      0.001209      0.001924
      1.79596      2.40888     -3.94656        -0.006816     -0.007749     -0.001628
      5.38787      2.40888     -3.94656        -0.001221     -0.001671      0.007816
      8.97978      2.40888     -3.94656         0.002421      0.001867      0.001755
      1.79596      2.40888      1.39226        -0.008471     -0.010889      0.003265
      7.18382      4.81776      4.06167        -0.002845      0.001303     -0.004296
      0.00000      4.81776     -1.27715         0.001631     -0.001041     -0.009106
      3.59191      4.81776     -1.27715         0.005013      0.005910     -0.002362
      7.18382      4.81776     -1.27715        -0.002813      0.001360     -0.004331
      0.00000      4.81776     -6.61597         0.002238     -0.002199     -0.010653
      5.38787      7.22664     -3.94656         0.002273      0.001862      0.000090
      8.97978      7.22664      6.73108         0.002729     -0.002019     -0.000213
      1.79596      7.22664      1.39226         0.000667      0.008667     -0.005581
      5.38787      7.22664      1.39226         0.000940      0.001189     -0.001620
      8.97978      7.22664      1.39226         0.000596     -0.002781     -0.000082
      7.18382      0.00000     -1.27715         0.000037     -0.003655      0.005264
      5.38787      2.40888      1.39226        -0.001167     -0.001971      0.008379
      1.79596      7.22664     -3.94656         0.008150      0.028657      0.008144
      3.59191      4.81776      4.06167         0.004457      0.004508     -0.003906
      1.80795      9.02116     -2.65753        -0.046554     -0.900524     -0.031567
      5.38787      9.01044     -2.66941         0.003270      0.015000     -0.000843
      8.97978      9.01044      8.00823         0.000826      0.014378      0.000585
      1.79596      9.01044      2.66941        -0.001074      0.014575      0.001386
      5.38787      9.01044      2.66941         0.000470      0.014349      0.000664
      0.00000      1.78380     -5.33882        -0.001923      0.015320      0.001628
      3.59191      1.78380     -5.33882         0.000625      0.015844      0.001327
      7.18382      1.78380     -5.33882        -0.000024      0.014716      0.000458
      0.00000      1.78380     -0.00000        -0.001303      0.013931     -0.001118
      3.59191      1.78380      0.00000        -0.000015      0.014418     -0.001164
      8.97978      4.19268      2.66941         0.000278      0.015101      0.000345
      1.79596      4.19268     -2.66941         0.000401      0.016179     -0.000379
      5.38787      4.19268     -2.66941         0.000120      0.014201      0.000077
      8.97978      4.19268     -2.66941         0.000016      0.014815      0.000350
      1.79596      4.19268      2.66941         0.000416      0.016129     -0.000367
      7.18382      6.60156      5.33882         0.000013      0.014584      0.000115
      0.00000      6.60156     -0.00000        -0.000117      0.013896     -0.000435
      3.59191      6.60156      0.00000        -0.000524      0.012460      0.000246
      7.18382      6.60156      0.00000         0.000917      0.014580      0.000253
      0.00000      6.60156     -5.33882        -0.000241      0.016736      0.001458
      8.97978      9.01044      2.66941         0.005571      0.012794     -0.000874
      7.18382      1.78380      0.00000        -0.000158      0.014714     -0.000452
      3.59191      6.60156      5.33882        -0.000362      0.015409      0.000879
      5.38787      4.19268      2.66941         0.000382      0.014486      0.000077
      1.79596      0.62508     -8.00823        -0.001463      0.858395     -0.010195
      5.38787      0.62508      2.66941         0.002050     -0.014572     -0.000330
      8.97978      0.62508      2.66941         0.000678     -0.014758     -0.000164
      1.79596      0.62508     -2.66941        -0.000417     -0.014492      0.000271
      5.38787      0.62508     -2.66941         0.000594     -0.014310      0.000086
      0.00000      3.03395     -5.33882        -0.000211     -0.013632      0.000075
      3.59191      3.03395     -5.33882        -0.000016     -0.014079     -0.000030
      7.18382      3.03395     -5.33882        -0.000061     -0.014472     -0.000246
      0.00000      3.03395      0.00000        -0.000346     -0.014431     -0.000807
      3.59191      3.03395      0.00000         0.000127     -0.014909     -0.000620
      8.97978      5.44283      2.66941         0.000613     -0.013887     -0.000278
      1.79596      5.44283     -2.66941        -0.003103     -0.009894     -0.002131
      5.38787      5.44283     -2.66941         0.000179     -0.014559     -0.000543
      8.97978      5.44283     -2.66941         0.000242     -0.014304      0.000868
      1.79596      5.44283      2.66941        -0.001165     -0.013885      0.000773
      7.18382      7.85171      5.33882         0.000207     -0.014539     -0.000281
      0.00000      7.85171      0.00000        -0.001357     -0.014481     -0.000361
      3.59191      7.85171      0.00000         0.005443     -0.015667      0.006979
      7.18382      7.85171      0.00000         0.001203     -0.014541      0.000721
      0.00000      7.85171     -5.33882         0.005742     -0.014311      0.006968
      8.97978      0.62508     -2.66941         0.002718     -0.014337     -0.000569
      7.18382      3.03395      0.00000        -0.000088     -0.014477     -0.000275
      3.59191      7.85171      5.33882        -0.001822     -0.015499     -0.000164
      5.38787      5.44283      2.66941         0.000472     -0.014250      0.000631
 -----------------------------------------------------------------------------------
    total drift:                                0.000707     -0.000225     -0.000669
```

## Frequencies at the wave vectors that the supercell holds, in THz

(−0.333, 0.167, −0.167): 3.12 4.21 6.59 8.27 9.67 10.47 10.92 11.79 13.14 13.46 15.81 57.63

(0.000, 0.250, −0.250): 3.90 3.96 8.61 9.19 9.42 9.77 9.93 11.69 11.83 13.02 15.39 57.66

(0.167, −0.458, −0.042): 5.14 5.76 7.43 7.74 8.93 10.80 11.06 11.69 11.97 13.27 15.01 57.66

(−0.333, −0.333, 0.333): 5.32 6.88 7.45 9.01 9.60 9.64 10.09 10.76 11.48 13.61 15.24 57.71

(0.500, −0.125, −0.375): 5.45 6.70 6.79 9.35 10.16 10.29 11.53 11.68 12.64 13.00 13.60 57.64

(−0.333, 0.417, −0.417): 5.52 7.04 8.06 8.81 9.26 9.74 10.04 11.09 12.11 14.59 14.97 57.62

(0.000, 0.500, 0.500): 6.25 6.25 7.58 7.78 8.53 8.82 9.87 10.32 10.78 13.83 16.22 57.79

Further known sources of error: the electrons' incomplete convergence; the PAW files or their frozen cores.
